# Permittivity and Born charges: Yb4Pb3Se3N12, polymorph S17

The nominal charges in Yb4Pb3Se3N12 are Yb +3, Pb +4, Se +4 and N -3.

Settings, polymorph S17 of Yb4Pb3Se3N12
Our DFT code, 500 eV, 0 K, no spin–orbit coupling; structure and forces: r²SCAN+rVV10 with a Hubbard U of 5.63 eV on Yb; field response: HSE06
U of 5.63 eV on Yb: the same as in the magnetic calculations, where it is calculated by linear response but marked as unsettled
collinear spins, 2.0 μB in the cell: opposed moments (3 Yb up, 1 Yb down); the magnetic calculations found this polymorph's lowest order in another arrangement of its atoms, so it isn't used here
error bars cover: the field's k-mesh and the tests of the frequencies, but not the field's cutoff; never the functional's error or temperature
not calculated: relaxation of the cell's shape, conduction, anharmonicity

Permittivity, polymorph S17 of Yb4Pb3Se3N12
gap in this run: 0.76 eV
ε∞ principal values, at zero frequency and with local fields: 2.885  7.249  8.265
ε∞ mean: 6.13 ± 0.20, unsettled on its k-mesh
static: undefined; ε∞ plus the real modes alone, mean: 36.22
modes within their noise of zero: 42 cm⁻¹ (A)

Mean Born charges (e)
element  Z*     assumed for the formula
N        -1.04  -3
Se       -3.43  +4
Yb       +3.08  +3
Pb       +3.47  +4

Modes that add most to the mean static permittivity
cm⁻¹  symmetry  adds   kinetic energy; motion
46.0  A         11.12  Se 66%, Pb 30%
61.6  A         5.03   Se 67%, Pb 26%
98.1  A         1.43   N 53%, Se 39%
all 62 real polar modes: 30.09
highest polar frequencies, which may be of different modes: 2412 cm⁻¹ transverse, 2412 longitudinal

Wall time and hardware
Our DFT code, HSE06 with spin, ε∞ and the Born charges: 22 atoms (P1 at rest), 5×4×1 k-points, 500 eV, 11.3 min on one NVIDIA H100 GPU
Our DFT code, HSE06 with spin, ε∞ and the Born charges on the finer mesh: 22 atoms (P1 at rest), 7×6×1 k-points, 500 eV, 23.8 min on one NVIDIA H100 GPU
